# Thermoelectric transport: Sr2HSN, polymorph S2

The nominal charges in Sr2HSN are Sr +2, H +1, S -2 and N -3.

Seebeck coefficient from the bands alone at 300 K, by net doping, for S2 with a gap of 4.45 eV, in μV/K (VASP, r²SCAN without spin–orbit coupling; BoltzTraP2; ± is the largest change with a tenth of the k-points left out)
| State | Carriers | 10¹⁸ per cm³ | 10¹⁹ | 10²⁰ | 10¹⁹, with the rate following the density of states |
| --- | --- | --- | --- | --- | --- |
| S2 | holes | +638 | +441 ± 4 | +251 | +354 |
| S2 | electrons | −433 | −249 ± 4 | −125 | −162 |

No power factor or zT
Neither is given for holes and electrons, since their scattering wasn't calculated.
